# Isotope shifts of the vibrations: RbXeF3, polymorph S11

The nominal charges in RbXeF3 are Rb +1, Xe +2 and F -1.

Settings, polymorph S11 of RbXeF3
Our DFT code, 500 eV, 0 K, no spin or spin–orbit coupling; structure and forces: r²SCAN+rVV10
not calculated: anharmonicity, mixtures of isotopes

Largest harmonic isotope shift of an unmixed mode for each substitution, polymorph S11 of RbXeF3
isotope  cm⁻¹  symmetry  element's share  shift (cm⁻¹)
⁸⁷Rb     93.5  Ag        83%              -0.65
